# A comparison of methods: K2Rb2AgHgAs6S18 (part 1 of 2)

The nominal charges in K2Rb2AgHgAs6S18 are K +1, Rb +1, Ag +1, Hg +1, As +5 and S -2.

VASP's OUTCAR for polymorph F1, relaxed in r2SCAN+D3(BJ)
  FREE ENERGIE OF THE ION-ELECTRON SYSTEM (eV)
  ---------------------------------------------------
  free  energy   TOTEN  =      -734.59305384 eV
  energy  without entropy=     -734.59305384  energy(sigma->0) =     -734.59305384
 Edisp (eV)   -7.54993
  in kB      -1.55045    -0.73641    -0.63197    -0.09743     0.06502    -0.08576
  external pressure =       -0.97 kB  Pullay stress =        0.00 kB
 VOLUME and BASIS-vectors are now :
 -----------------------------------------------------------------------------
  energy-cutoff  :      600.00
  volume of cell :     1607.98
      direct lattice vectors                 reciprocal lattice vectors
     7.171969108  0.000091362 -0.000514464     0.139432047  0.028257314  0.009552849
    -2.968653679 14.648650599 -0.000635058    -0.000000567  0.068265742  0.004224755
    -0.856654514 -0.947215200 15.305470928     0.000004687  0.000003782  0.065336611
  length of vectors
     7.171969127 14.946433335 15.358662504     0.142586915  0.068396345  0.065336611

VASP's OUTCAR for polymorph F1, relaxed in r2SCAN+D4
  FREE ENERGIE OF THE ION-ELECTRON SYSTEM (eV)
  ---------------------------------------------------
  free  energy   TOTEN  =      -732.77983696 eV
  energy  without entropy=     -732.77983696  energy(sigma->0) =     -732.77983696
  Edisp (eV):   -5.64034
  in kB      -1.59801    -0.88476    -0.70132    -0.09034     0.07232    -0.07280
  external pressure =       -1.06 kB  Pullay stress =        0.00 kB
 VOLUME and BASIS-vectors are now :
 -----------------------------------------------------------------------------
  energy-cutoff  :      600.00
  volume of cell :     1632.59
      direct lattice vectors                 reciprocal lattice vectors
     7.207205886 -0.001140221 -0.003453514     0.138759051  0.028142884  0.009543890
    -2.985758273 14.718891848  0.007221010     0.000012747  0.067940437  0.004170843
    -0.866963231 -0.944648182 15.390382316     0.000031131 -0.000025562  0.064975829
  length of vectors
     7.207206804 15.018674436 15.443699468     0.141905539  0.068068341  0.064975841

VASP's OUTCAR for polymorph F1, relaxed in r2SCAN+rVV10
  FREE ENERGIE OF THE ION-ELECTRON SYSTEM (eV)
  ---------------------------------------------------
  free  energy   TOTEN  =      -710.92018729 eV
  energy  without entropy=     -710.92018729  energy(sigma->0) =     -710.92018729
  in kB      -1.71619    -0.80358    -0.49257    -0.06256     0.03805    -0.11096
  external pressure =       -1.00 kB  Pullay stress =        0.00 kB
 VOLUME and BASIS-vectors are now :
 -----------------------------------------------------------------------------
  energy-cutoff  :      600.00
  volume of cell :     1602.34
      direct lattice vectors                 reciprocal lattice vectors
     7.162412576  0.018201140  0.020386675     0.139516770  0.028632541  0.009917604
    -3.002043224 14.638026567 -0.029092409    -0.000185291  0.068285433  0.004132859
    -0.895538140 -0.926859470 15.273944746    -0.000186571  0.000091847  0.065465606
  length of vectors
     7.162464716 14.942721695 15.328223809     0.142769431  0.068410637  0.065465936

VASP's OUTCAR for polymorph S5, relaxed in r2SCAN+D3(BJ)
  FREE ENERGIE OF THE ION-ELECTRON SYSTEM (eV)
  ---------------------------------------------------
  free  energy   TOTEN  =      -734.56452262 eV
  energy  without entropy=     -734.56452262  energy(sigma->0) =     -734.56452262
 Edisp (eV)   -7.65880
  in kB      -1.17374    -0.54155    -0.75839    -0.05160    -0.10254     0.20159
  external pressure =       -0.82 kB  Pullay stress =        0.00 kB
 VOLUME and BASIS-vectors are now :
 -----------------------------------------------------------------------------
  energy-cutoff  :      600.00
  volume of cell :     1585.33
      direct lattice vectors                 reciprocal lattice vectors
     7.050030933  0.000544093 -0.005152573     0.141829484 -0.000262752 -0.018999568
     0.027498418 15.070102337 -0.003137899    -0.000008510  0.066355600 -0.004636997
     2.000596856  1.042866860 14.919792397     0.000048979  0.000013865  0.067017525
  length of vectors
     7.050032837 15.070127752 15.089405696     0.143096663  0.066517422  0.067017544

VASP's OUTCAR for polymorph S5, relaxed in r2SCAN+D4
  FREE ENERGIE OF THE ION-ELECTRON SYSTEM (eV)
  ---------------------------------------------------
  free  energy   TOTEN  =      -732.69999970 eV
  energy  without entropy=     -732.69999970  energy(sigma->0) =     -732.69999970
  Edisp (eV):   -5.60913
  in kB      -3.19055    -2.53156    -2.90425    -0.05787    -0.09832     0.15052
  external pressure =       -2.88 kB  Pullay stress =        0.00 kB
 VOLUME and BASIS-vectors are now :
 -----------------------------------------------------------------------------
  energy-cutoff  :      600.00
  volume of cell :     1641.28
      direct lattice vectors                 reciprocal lattice vectors
     7.121559615 -0.012373011  0.009969602     0.140444475 -0.000130912 -0.018588739
     0.005181138 15.300229012 -0.068607571     0.000119649  0.065338826 -0.004378206
     1.994386077  1.005565046 15.061208087    -0.000092421  0.000297721  0.066388097
  length of vectors
     7.121577342 15.300383710 15.225922827     0.141669365  0.065485458  0.066388829

VASP's OUTCAR for polymorph S5, relaxed in r2SCAN+rVV10
  FREE ENERGIE OF THE ION-ELECTRON SYSTEM (eV)
  ---------------------------------------------------
  free  energy   TOTEN  =      -710.90544727 eV
  energy  without entropy=     -710.90544727  energy(sigma->0) =     -710.90544727
  in kB      -0.89552    -0.51102    -0.03856     0.13995    -0.05148    -0.06239
  external pressure =       -0.48 kB  Pullay stress =        0.00 kB
 VOLUME and BASIS-vectors are now :
 -----------------------------------------------------------------------------
  energy-cutoff  :      600.00
  volume of cell :     1579.58
      direct lattice vectors                 reciprocal lattice vectors
     7.040099629 -0.021425870  0.000985619     0.141983875 -0.019522875  0.001096571
     2.054077850 14.939209243  0.009473545     0.000204293  0.066912804 -0.004645871
     0.027368007  1.042305994 15.013160602    -0.000009450 -0.000040941  0.066611086
  length of vectors
     7.040132302 15.079764533 15.049323641     0.143323989  0.067074207  0.066611099

VASP's OUTCAR for polymorph S37, relaxed in r2SCAN+D3(BJ)
  FREE ENERGIE OF THE ION-ELECTRON SYSTEM (eV)
  ---------------------------------------------------
  free  energy   TOTEN  =      -734.44296546 eV
  energy  without entropy=     -734.44296546  energy(sigma->0) =     -734.44296546
 Edisp (eV)   -7.54849
  in kB      -1.07819    -0.65555    -0.23490    -0.16411     0.20569    -0.10980
  external pressure =       -0.66 kB  Pullay stress =        0.00 kB
 VOLUME and BASIS-vectors are now :
 -----------------------------------------------------------------------------
  energy-cutoff  :      600.00
  volume of cell :     1607.89
      direct lattice vectors                 reciprocal lattice vectors
     6.956168258  0.004092170 -0.003521498     0.143750505  0.019848042  0.009632512
    -2.044704307 14.806060130  0.005811058    -0.000036633  0.067532454  0.006113566
    -0.850837249 -1.413623660 15.610252625     0.000032442 -0.000020662  0.064060359
  length of vectors
     6.956170353 14.946580414 15.697204939     0.145433620  0.067808623  0.064060371

VASP's OUTCAR for polymorph S37, relaxed in r2SCAN+D4
  FREE ENERGIE OF THE ION-ELECTRON SYSTEM (eV)
  ---------------------------------------------------
  free  energy   TOTEN  =      -732.62800572 eV
  energy  without entropy=     -732.62800572  energy(sigma->0) =     -732.62800572
  Edisp (eV):   -5.57726
  in kB      -2.87928    -2.56992    -2.44440    -0.12043     0.15239    -0.11648
  external pressure =       -2.63 kB  Pullay stress =        0.00 kB
 VOLUME and BASIS-vectors are now :
 -----------------------------------------------------------------------------
  energy-cutoff  :      600.00
  volume of cell :     1652.66
      direct lattice vectors                 reciprocal lattice vectors
     7.000350326 -0.013410814 -0.012378750     0.142905416  0.019990710  0.009684596
    -2.094961982 14.963718084  0.025408053     0.000138603  0.066837575  0.005972024
    -0.872457663 -1.408222254 15.780760785     0.000111875 -0.000091932  0.063366282
  length of vectors
     7.000374116 15.109678030 15.867472490     0.144621498  0.067103992  0.063366448

VASP's OUTCAR for polymorph S37, relaxed in r2SCAN+rVV10
  FREE ENERGIE OF THE ION-ELECTRON SYSTEM (eV)
  ---------------------------------------------------
  free  energy   TOTEN  =      -710.75951058 eV
  energy  without entropy=     -710.75951058  energy(sigma->0) =     -710.75951058
  in kB      -0.91627    -0.57512    -0.21024    -0.13109     0.11729    -0.12130
  external pressure =       -0.57 kB  Pullay stress =        0.00 kB
 VOLUME and BASIS-vectors are now :
 -----------------------------------------------------------------------------
  energy-cutoff  :      600.00
  volume of cell :     1601.22
      direct lattice vectors                 reciprocal lattice vectors
     6.953888211  0.008830812  0.007294937     0.143768649  0.020160289  0.009712881
    -2.071488409 14.782998388 -0.022077476    -0.000092254  0.067641397  0.006058715
    -0.856408997 -1.396183737 15.574393186    -0.000067471  0.000086442  0.064211998
  length of vectors
     6.953897645 14.927444289 15.660283794     0.145499834  0.067912260  0.064212092

VASP's OUTCAR for polymorph S62, relaxed in r2SCAN+D3(BJ)
  FREE ENERGIE OF THE ION-ELECTRON SYSTEM (eV)
  ---------------------------------------------------
  free  energy   TOTEN  =      -734.45726207 eV
  energy  without entropy=     -734.45726207  energy(sigma->0) =     -734.45726207
 Edisp (eV)   -7.56781
  in kB      -1.10017    -0.46381    -0.73541    -0.11165     0.00308    -0.18508
  external pressure =       -0.77 kB  Pullay stress =        0.00 kB
 VOLUME and BASIS-vectors are now :
 -----------------------------------------------------------------------------
  energy-cutoff  :      600.00
  volume of cell :     1604.24
      direct lattice vectors                 reciprocal lattice vectors
     7.122134200  0.003049150  0.001301659     0.140403041  0.001324613  0.020479635
    -0.141778904 14.973015269  0.003551719    -0.000028836  0.066786226  0.001332326
    -2.191379869 -0.301040772 15.043000546    -0.000012142 -0.000015883  0.066474013
  length of vectors
     7.122134971 14.973686924 15.204757042     0.141894976  0.066799520  0.066474016

VASP's OUTCAR for polymorph S62, relaxed in r2SCAN+D4
  FREE ENERGIE OF THE ION-ELECTRON SYSTEM (eV)
  ---------------------------------------------------
  free  energy   TOTEN  =      -732.63630903 eV
  energy  without entropy=     -732.63630903  energy(sigma->0) =     -732.63630903
  Edisp (eV):   -5.64298
  in kB      -1.24663    -0.52227    -0.95598    -0.09629     0.01489    -0.09963
  external pressure =       -0.91 kB  Pullay stress =        0.00 kB
 VOLUME and BASIS-vectors are now :
 -----------------------------------------------------------------------------
  energy-cutoff  :      600.00
  volume of cell :     1630.17
      direct lattice vectors                 reciprocal lattice vectors
     7.155059124  0.002313505  0.002353627     0.139754130  0.001310891  0.020352132
    -0.144008234 15.066831132  0.018414241    -0.000021874  0.066369208  0.001259749
    -2.199266976 -0.287725353 15.120470613    -0.000021727 -0.000081031  0.066130806
  length of vectors
     7.155059886 15.067530581 15.282283621     0.141234361  0.066381166  0.066130859

VASP's OUTCAR for polymorph S62, relaxed in r2SCAN+rVV10
  FREE ENERGIE OF THE ION-ELECTRON SYSTEM (eV)
  ---------------------------------------------------
  free  energy   TOTEN  =      -710.78181745 eV
  energy  without entropy=     -710.78181745  energy(sigma->0) =     -710.78181745
  in kB      -1.35132    -0.22507    -0.82437    -0.04339     0.07097    -0.17493
  external pressure =       -0.80 kB  Pullay stress =        0.00 kB
 VOLUME and BASIS-vectors are now :
 -----------------------------------------------------------------------------
  energy-cutoff  :      600.00
  volume of cell :     1598.31
      direct lattice vectors                 reciprocal lattice vectors
     7.114367838  0.005190396  0.027800686     0.140477228  0.001553691  0.021052217
    -0.158748281 14.934840609 -0.042921995    -0.000053379  0.066960290  0.001158571
    -2.250203558 -0.261926038 15.034488077    -0.000259913  0.000188292  0.066478117
  length of vectors
     7.114424049 14.935745959 15.204205110     0.142054431  0.066970333  0.066478892

VASP's OUTCAR for polymorph S47, relaxed in r2SCAN+D3(BJ)
  FREE ENERGIE OF THE ION-ELECTRON SYSTEM (eV)
  ---------------------------------------------------
  free  energy   TOTEN  =      -734.42588572 eV
  energy  without entropy=     -734.42588572  energy(sigma->0) =     -734.42588572
 Edisp (eV)   -7.59972
  in kB      -1.26461    -0.89302    -0.51042    -0.14230     0.05318    -0.06156
  external pressure =       -0.89 kB  Pullay stress =        0.00 kB
 VOLUME and BASIS-vectors are now :
 -----------------------------------------------------------------------------
  energy-cutoff  :      600.00
  volume of cell :     1599.26
      direct lattice vectors                 reciprocal lattice vectors
     7.095873527  0.002415020  0.000406766     0.140919063  0.021403636  0.010967102
    -2.171183107 14.295358329 -0.001053880    -0.000024224  0.069949634  0.007283839
    -0.977536197 -1.641952472 15.765079519    -0.000003638  0.000004124  0.063431536
  length of vectors
     7.095873950 14.459298287 15.880469677     0.142956550  0.070327848  0.063431537

VASP's OUTCAR for polymorph S47, relaxed in r2SCAN+D4
  FREE ENERGIE OF THE ION-ELECTRON SYSTEM (eV)
  ---------------------------------------------------
  free  energy   TOTEN  =      -732.56818204 eV
  energy  without entropy=     -732.56818204  energy(sigma->0) =     -732.56818204
  Edisp (eV):   -5.62749
  in kB      -1.56399    -1.40944    -0.76553    -0.12869     0.00040    -0.04035
  external pressure =       -1.25 kB  Pullay stress =        0.00 kB
 VOLUME and BASIS-vectors are now :
 -----------------------------------------------------------------------------
  energy-cutoff  :      600.00
  volume of cell :     1629.45
      direct lattice vectors                 reciprocal lattice vectors
     7.133855215 -0.000335131 -0.006781004     0.140188133  0.021365580  0.011013414
    -2.188374553 14.359347035 -0.001056244     0.000010144  0.069643127  0.007229519
    -0.998112276 -1.651253242 15.908189351     0.000059757  0.000013731  0.062865880
  length of vectors
     7.133858445 14.525144804 16.024773128     0.142233948  0.070017364  0.062865910

VASP's OUTCAR for polymorph S47, relaxed in r2SCAN+rVV10
  FREE ENERGIE OF THE ION-ELECTRON SYSTEM (eV)
  ---------------------------------------------------
  free  energy   TOTEN  =      -710.75192958 eV
  energy  without entropy=     -710.75192958  energy(sigma->0) =     -710.75192958
  in kB      -1.20987    -0.59448     0.02813    -0.05378     0.04638    -0.02354
  external pressure =       -0.59 kB  Pullay stress =        0.00 kB
 VOLUME and BASIS-vectors are now :
 -----------------------------------------------------------------------------
  energy-cutoff  :      600.00
  volume of cell :     1593.14
      direct lattice vectors                 reciprocal lattice vectors
     7.084133212  0.027153797  0.013017084     0.141055480  0.022023852  0.011228232
    -2.227168139 14.272049167 -0.015249366    -0.000281720  0.070030788  0.007232046
    -0.998967660 -1.630230043 15.747253454    -0.000116873  0.000049611  0.063500859
  length of vectors
     7.084197212 14.444787915 15.862899411     0.143205348  0.070403786  0.063500986

VASP's OUTCAR for polymorph S105, relaxed in r2SCAN+D3(BJ)
  FREE ENERGIE OF THE ION-ELECTRON SYSTEM (eV)
  ---------------------------------------------------
  free  energy   TOTEN  =      -734.36467663 eV
  energy  without entropy=     -734.36467663  energy(sigma->0) =     -734.36467663
 Edisp (eV)   -7.57839
  in kB      -0.89968    -0.21451    -0.35001     0.08884     0.11270    -0.10151
  external pressure =       -0.49 kB  Pullay stress =        0.00 kB
 VOLUME and BASIS-vectors are now :
 -----------------------------------------------------------------------------
  energy-cutoff  :      600.00
  volume of cell :     1599.15
      direct lattice vectors                 reciprocal lattice vectors
     7.021962910  0.000897294 -0.001799602     0.142416217  0.005916261  0.025950556
    -0.632018863 15.221347519 -0.001685136    -0.000007476  0.065697292  0.003584835
    -2.692449595 -0.816739575 14.962320352     0.000017128  0.000008111  0.066838078
  length of vectors
     7.021963198 15.234463265 15.224564974     0.144882063  0.065795025  0.066838081

VASP's OUTCAR for polymorph S105, relaxed in r2SCAN+D4
  FREE ENERGIE OF THE ION-ELECTRON SYSTEM (eV)
  ---------------------------------------------------
  free  energy   TOTEN  =      -732.56058146 eV
  energy  without entropy=     -732.56058146  energy(sigma->0) =     -732.56058146
  Edisp (eV):   -5.69595
  in kB      -0.34810     0.90383     0.49557     0.19763     0.00956    -0.12397
  external pressure =        0.35 kB  Pullay stress =        0.00 kB
 VOLUME and BASIS-vectors are now :
 -----------------------------------------------------------------------------
  energy-cutoff  :      600.00
  volume of cell :     1622.39
      direct lattice vectors                 reciprocal lattice vectors
     7.057111459 -0.014664932 -0.002302641     0.141722209  0.006138935  0.025794612
    -0.668930335 15.278593509  0.039077392     0.000137110  0.065448383  0.003389984
    -2.705174284 -0.773714723 15.047059674     0.000021332 -0.000169031  0.066453310
  length of vectors
     7.057127072 15.293280042 15.307860962     0.144181250  0.065536262  0.066453529

VASP's OUTCAR for polymorph S105, relaxed in r2SCAN+rVV10
  FREE ENERGIE OF THE ION-ELECTRON SYSTEM (eV)
  ---------------------------------------------------
  free  energy   TOTEN  =      -710.68775369 eV
  energy  without entropy=     -710.68775369  energy(sigma->0) =     -710.68775369
  in kB      -1.40759    -0.86337    -0.57922    -0.08740     0.04447     0.08592
  external pressure =       -0.95 kB  Pullay stress =        0.00 kB
 VOLUME and BASIS-vectors are now :
 -----------------------------------------------------------------------------
  energy-cutoff  :      600.00
  volume of cell :     1600.92
      direct lattice vectors                 reciprocal lattice vectors
     7.022009984 -0.021534552  0.009425564     0.142476245  0.025094259  0.007508928
    -2.642522069 15.006178355 -0.009628729     0.000199646  0.066676686  0.003600385
    -0.656891120 -0.818822019 15.200453507    -0.000088221  0.000026676  0.065785135
  length of vectors
     7.022049330 15.237073355 15.236658501     0.144864027  0.066774119  0.065785200

VASP's OUTCAR for polymorph S164, relaxed in r2SCAN+D3(BJ)
  FREE ENERGIE OF THE ION-ELECTRON SYSTEM (eV)
  ---------------------------------------------------
  free  energy   TOTEN  =      -734.33053025 eV
  energy  without entropy=     -734.33053025  energy(sigma->0) =     -734.33053025
 Edisp (eV)   -7.51473
  in kB      -2.05184    -1.55615    -1.22687    -0.21247     0.06050    -0.07447
  external pressure =       -1.61 kB  Pullay stress =        0.00 kB
 VOLUME and BASIS-vectors are now :
 -----------------------------------------------------------------------------
  energy-cutoff  :      600.00
  volume of cell :     1614.47
      direct lattice vectors                 reciprocal lattice vectors
     7.079849396 -0.000785321 -0.002069524     0.141251550  0.021463498  0.011038675
    -2.226506677 14.651285796  0.002688184     0.000009927  0.068253425  0.008060560
    -0.937070204 -1.838005113 15.564606711     0.000018780 -0.000008934  0.064248406
  length of vectors
     7.079849742 14.819497788 15.700743467     0.143298759  0.068727744  0.064248410

VASP's OUTCAR for polymorph S164, relaxed in r2SCAN+D4
  FREE ENERGIE OF THE ION-ELECTRON SYSTEM (eV)
  ---------------------------------------------------
  free  energy   TOTEN  =      -732.52786643 eV
  energy  without entropy=     -732.52786643  energy(sigma->0) =     -732.52786643
  Edisp (eV):   -5.61422
  in kB      -1.15625    -0.75565    -0.42657    -0.08564     0.10144     0.09050
  external pressure =       -0.78 kB  Pullay stress =        0.00 kB
 VOLUME and BASIS-vectors are now :
 -----------------------------------------------------------------------------
  energy-cutoff  :      600.00
  volume of cell :     1640.29
      direct lattice vectors                 reciprocal lattice vectors
     7.101437606 -0.011893900 -0.009874708     0.140868097  0.021581868  0.011069379
    -2.256293262 14.715071154  0.023580102     0.000124824  0.067964008  0.007906287
    -0.954134655 -1.824594928 15.699643481     0.000088415 -0.000088504  0.063690801
  length of vectors
     7.101454432 14.887066009 15.834087439     0.142940998  0.068422447  0.063690924

VASP's OUTCAR for polymorph S164, relaxed in r2SCAN+rVV10
  FREE ENERGIE OF THE ION-ELECTRON SYSTEM (eV)
  ---------------------------------------------------
  free  energy   TOTEN  =      -710.65672904 eV
  energy  without entropy=     -710.65672904  energy(sigma->0) =     -710.65672904
  in kB      -1.65675    -0.85079    -0.05303    -0.08744     0.10254    -0.01553
  external pressure =       -0.85 kB  Pullay stress =        0.00 kB
 VOLUME and BASIS-vectors are now :
 -----------------------------------------------------------------------------
  energy-cutoff  :      600.00
  volume of cell :     1599.25
      direct lattice vectors                 reciprocal lattice vectors
     7.062885485  0.005445074 -0.000322510     0.141569037  0.021609071  0.011028272
    -2.230825009 14.623294458 -0.016327645    -0.000052354  0.068385029  0.008036051
    -0.928392326 -1.820320246 15.484478048     0.000002893  0.000072559  0.064589505
  length of vectors
     7.062887592 14.792484160 15.618723972     0.143632750  0.068855596  0.064589545

VASP's OUTCAR for polymorph S77, relaxed in r2SCAN+D3(BJ)
  FREE ENERGIE OF THE ION-ELECTRON SYSTEM (eV)
  ---------------------------------------------------
  free  energy   TOTEN  =      -734.34854262 eV
  energy  without entropy=     -734.34854262  energy(sigma->0) =     -734.34854262
 Edisp (eV)   -7.58664
  in kB      -1.29148    -1.00461    -0.56582    -0.02830     0.11239    -0.02641
  external pressure =       -0.95 kB  Pullay stress =        0.00 kB
 VOLUME and BASIS-vectors are now :
 -----------------------------------------------------------------------------
  energy-cutoff  :      600.00
  volume of cell :     1603.97
      direct lattice vectors                 reciprocal lattice vectors
     6.939376646 -0.000041019 -0.002543980     0.144108266  0.025435827  0.008055184
    -2.546915353 14.429593138  0.000363437     0.000001961  0.069302263  0.004232061
    -0.722744635 -0.978197771 16.018845252     0.000022886  0.000002467  0.062427656
  length of vectors
     6.939377113 14.652642631 16.064950480     0.146557359  0.069431362  0.062427660

VASP's OUTCAR for polymorph S77, relaxed in r2SCAN+D4
  FREE ENERGIE OF THE ION-ELECTRON SYSTEM (eV)
  ---------------------------------------------------
  free  energy   TOTEN  =      -732.50089448 eV
  energy  without entropy=     -732.50089448  energy(sigma->0) =     -732.50089448
  Edisp (eV):   -5.64151
  in kB      -1.45842    -1.20155    -0.69672    -0.02970     0.10228    -0.01362
  external pressure =       -1.12 kB  Pullay stress =        0.00 kB
 VOLUME and BASIS-vectors are now :
 -----------------------------------------------------------------------------
  energy-cutoff  :      600.00
  volume of cell :     1628.99
      direct lattice vectors                 reciprocal lattice vectors
     6.968241900 -0.004840816 -0.006067369     0.143532916  0.025443134  0.008061762
    -2.567488452 14.482917627  0.003509179     0.000051621  0.069054997  0.004190603
    -0.733178409 -0.979139631 16.143816989     0.000053933 -0.000005448  0.061945339
  length of vectors
     6.968246223 14.708735916 16.190092402     0.145993298  0.069182053  0.061945362

VASP's OUTCAR for polymorph S77, relaxed in r2SCAN+rVV10
  FREE ENERGIE OF THE ION-ELECTRON SYSTEM (eV)
  ---------------------------------------------------
  free  energy   TOTEN  =      -710.66636743 eV
  energy  without entropy=     -710.66636743  energy(sigma->0) =     -710.66636743
  in kB      -1.59671    -1.44887    -0.89545    -0.03355     0.05241    -0.00747
  external pressure =       -1.31 kB  Pullay stress =        0.00 kB
 VOLUME and BASIS-vectors are now :
 -----------------------------------------------------------------------------
  energy-cutoff  :      600.00
  volume of cell :     1601.99
      direct lattice vectors                 reciprocal lattice vectors
     6.938310539  0.022399217 -0.004113845     0.144048316  0.025916832  0.007891266
    -2.593018856 14.417165110 -0.016125742    -0.000221350  0.069326592  0.004147981
    -0.704188519 -0.960000590 16.007234341     0.000036797  0.000076500  0.062477960
  length of vectors
     6.938347915 14.648503563 16.051449587     0.146573775  0.069450926  0.062478018

VASP's OUTCAR for polymorph S84, relaxed in r2SCAN+D3(BJ)
  FREE ENERGIE OF THE ION-ELECTRON SYSTEM (eV)
  ---------------------------------------------------
  free  energy   TOTEN  =      -734.36881587 eV
  energy  without entropy=     -734.36881587  energy(sigma->0) =     -734.36881587
 Edisp (eV)   -7.59928
  in kB      -1.12539    -0.82528    -0.30697    -0.11956     0.08050     0.00039
  external pressure =       -0.75 kB  Pullay stress =        0.00 kB
 VOLUME and BASIS-vectors are now :
 -----------------------------------------------------------------------------
  energy-cutoff  :      600.00
  volume of cell :     1602.28
      direct lattice vectors                 reciprocal lattice vectors
     6.981133941  0.004509070  0.003396410     0.143223280  0.025142907  0.007575571
    -2.581877756 14.706780215  0.001821144    -0.000046514  0.067987021  0.005347185
    -0.609824303 -1.227660343 15.603837736    -0.000031169 -0.000013408  0.064084525
  length of vectors
     6.981136223 14.931693821 15.663932702     0.145610655  0.068196991  0.064084534

VASP's OUTCAR for polymorph S84, relaxed in r2SCAN+D4
  FREE ENERGIE OF THE ION-ELECTRON SYSTEM (eV)
  ---------------------------------------------------
  free  energy   TOTEN  =      -732.55014699 eV
  energy  without entropy=     -732.55014699  energy(sigma->0) =     -732.55014699
  Edisp (eV):   -5.68437
  in kB      -1.32986    -0.95931    -0.46609    -0.07610     0.14396     0.01694
  external pressure =       -0.92 kB  Pullay stress =        0.00 kB
 VOLUME and BASIS-vectors are now :
 -----------------------------------------------------------------------------
  energy-cutoff  :      600.00
  volume of cell :     1627.57
      direct lattice vectors                 reciprocal lattice vectors
     7.009700909 -0.000000000 -0.000000000     0.142659439  0.025176115  0.007782024
    -2.604671808 14.759267364  0.000000000     0.000000000  0.067754041  0.005455229
    -0.634625465 -1.266639735 15.731688741     0.000000000 -0.000000000  0.063565967
  length of vectors
     7.009700909 14.987337601 15.795352365     0.145072783  0.067973300  0.063565967

VASP's OUTCAR for polymorph S84, relaxed in r2SCAN+rVV10
  FREE ENERGIE OF THE ION-ELECTRON SYSTEM (eV)
  ---------------------------------------------------
  free  energy   TOTEN  =      -710.68700946 eV
  energy  without entropy=     -710.68700946  energy(sigma->0) =     -710.68700946
  in kB      -1.32124    -0.85929    -0.20493    -0.09595     0.10012    -0.07030
  external pressure =       -0.80 kB  Pullay stress =        0.00 kB
 VOLUME and BASIS-vectors are now :
 -----------------------------------------------------------------------------
  energy-cutoff  :      600.00
  volume of cell :     1596.16
      direct lattice vectors                 reciprocal lattice vectors
     6.978445036  0.010275980  0.001662890     0.143259021  0.025499843  0.007671829
    -2.611983879 14.678897164 -0.015552309    -0.000101561  0.068112554  0.005301220
    -0.618302126 -1.213446403 15.579081724    -0.000015393  0.000065274  0.064193109
  length of vectors
     6.978452800 14.909484351 15.638495357     0.145712889  0.068318615  0.064193144

VASP's OUTCAR for HgS (P3_221), relaxed in r2SCAN+D3(BJ)
  FREE ENERGIE OF THE ION-ELECTRON SYSTEM (eV)
  ---------------------------------------------------
  free  energy   TOTEN  =      -174.22508853 eV
  energy  without entropy=     -174.22508853  energy(sigma->0) =     -174.22508853
 Edisp (eV)   -0.95592
  in kB      -0.93354    -0.93354    -1.06142     0.00000    -0.00000     0.00000
  external pressure =       -0.98 kB  Pullay stress =        0.00 kB
 VOLUME and BASIS-vectors are now :
 -----------------------------------------------------------------------------
  energy-cutoff  :      600.00
  volume of cell :      144.90
      direct lattice vectors                 reciprocal lattice vectors
     4.185252888 -0.000000000  0.000000000     0.238934188  0.137948718 -0.000000000
    -2.092626444  3.624535322  0.000000000     0.000000000  0.275897435 -0.000000000
     0.000000000  0.000000000  9.552054878    -0.000000000 -0.000000000  0.104689516
  length of vectors
     4.185252888  4.185252888  9.552054878     0.275897435  0.275897435  0.104689516

VASP's OUTCAR for HgS (P3_221), relaxed in r2SCAN+D4
  FREE ENERGIE OF THE ION-ELECTRON SYSTEM (eV)
  ---------------------------------------------------
  free  energy   TOTEN  =      -174.03238771 eV
  energy  without entropy=     -174.03238771  energy(sigma->0) =     -174.03238771
  Edisp (eV):   -0.75267
  in kB      -0.91890    -0.91890    -1.02340     0.00000     0.00000    -0.00000
  external pressure =       -0.95 kB  Pullay stress =        0.00 kB
 VOLUME and BASIS-vectors are now :
 -----------------------------------------------------------------------------
  energy-cutoff  :      600.00
  volume of cell :      146.84
      direct lattice vectors                 reciprocal lattice vectors
     4.207929239 -0.000000000  0.000000000     0.237646582  0.137205318  0.000000000
    -2.103964619  3.644173618  0.000000000     0.000000000  0.274410636  0.000000000
     0.000000000  0.000000000  9.575663369     0.000000000  0.000000000  0.104431407
  length of vectors
     4.207929239  4.207929239  9.575663369     0.274410636  0.274410636  0.104431407

VASP's OUTCAR for HgS (P3_221), relaxed in r2SCAN+rVV10
  FREE ENERGIE OF THE ION-ELECTRON SYSTEM (eV)
  ---------------------------------------------------
  free  energy   TOTEN  =      -171.01181497 eV
  energy  without entropy=     -171.01181497  energy(sigma->0) =     -171.01181497
  in kB      -1.62785    -1.62785    -2.10885     0.00000    -0.00000     0.00000
  external pressure =       -1.79 kB  Pullay stress =        0.00 kB
 VOLUME and BASIS-vectors are now :
 -----------------------------------------------------------------------------
  energy-cutoff  :      600.00
  volume of cell :      144.25
      direct lattice vectors                 reciprocal lattice vectors
     4.174001874 -0.000000000  0.000000000     0.239578235  0.138320558 -0.000000000
    -2.087000937  3.614791658  0.000000000     0.000000000  0.276641116 -0.000000000
     0.000000000  0.000000000  9.560506960    -0.000000000 -0.000000000  0.104596964
  length of vectors
     4.174001874  4.174001874  9.560506960     0.276641116  0.276641116  0.104596964

VASP's OUTCAR for K3AsS4, relaxed in r2SCAN+D3(BJ)
  FREE ENERGIE OF THE ION-ELECTRON SYSTEM (eV)
  ---------------------------------------------------
  free  energy   TOTEN  =      -325.91681826 eV
  energy  without entropy=     -325.91681826  energy(sigma->0) =     -325.91681826
 Edisp (eV)   -3.87396
  in kB       0.10221     0.19335     0.16652     0.00000     0.00000     0.00000
  external pressure =        0.15 kB  Pullay stress =        0.00 kB
 VOLUME and BASIS-vectors are now :
 -----------------------------------------------------------------------------
  energy-cutoff  :      600.00
  volume of cell :      874.89
      direct lattice vectors                 reciprocal lattice vectors
    -9.026579581  0.000000000  0.000000000    -0.110783934  0.000000000  0.000000000
     0.000000000  0.000000000 -9.235087074     0.000000000  0.000000000 -0.108282682
     0.000000000-10.495105881  0.000000000     0.000000000 -0.095282507  0.000000000
  length of vectors
     9.026579581  9.235087074 10.495105881     0.110783934  0.108282682  0.095282507

VASP's OUTCAR for K3AsS4, relaxed in r2SCAN+D4
  FREE ENERGIE OF THE ION-ELECTRON SYSTEM (eV)
  ---------------------------------------------------
  free  energy   TOTEN  =      -324.24499356 eV
  energy  without entropy=     -324.24499356  energy(sigma->0) =     -324.24499356
  Edisp (eV):   -2.14558
  in kB      -0.33694    -0.25758    -0.23092     0.00000     0.00000     0.00000
  external pressure =       -0.28 kB  Pullay stress =        0.00 kB
 VOLUME and BASIS-vectors are now :
 -----------------------------------------------------------------------------
  energy-cutoff  :      600.00
  volume of cell :      890.57
      direct lattice vectors                 reciprocal lattice vectors
    -9.073645146  0.000000000  0.000000000    -0.110209291  0.000000000  0.000000000
     0.000000000  0.000000000 -9.298950187     0.000000000  0.000000000 -0.107539021
     0.000000000-10.554854220  0.000000000     0.000000000 -0.094743137  0.000000000
  length of vectors
     9.073645146  9.298950187 10.554854220     0.110209291  0.107539021  0.094743137

VASP's OUTCAR for K3AsS4, relaxed in r2SCAN+rVV10
  FREE ENERGIE OF THE ION-ELECTRON SYSTEM (eV)
  ---------------------------------------------------
  free  energy   TOTEN  =      -314.14213675 eV
  energy  without entropy=     -314.14213675  energy(sigma->0) =     -314.14213675
  in kB      -0.04553    -0.13218    -0.17815     0.00000     0.00000    -0.00000
  external pressure =       -0.12 kB  Pullay stress =        0.00 kB
 VOLUME and BASIS-vectors are now :
 -----------------------------------------------------------------------------
  energy-cutoff  :      600.00
  volume of cell :      877.81
      direct lattice vectors                 reciprocal lattice vectors
    -9.035702647  0.000000000  0.000000000    -0.110672079 -0.000000000 -0.000000000
     0.000000000  0.000000000 -9.231909330    -0.000000000 -0.000000000 -0.108319955
     0.000000000-10.523237486  0.000000000    -0.000000000 -0.095027790 -0.000000000
  length of vectors
     9.035702647  9.231909330 10.523237486     0.110672079  0.108319955  0.095027790
